# Phonons of Na2ZnSe2 in DFT: NaZn2AsSe

Calculated with VASP (r²SCAN+rVV10) and phonopy.

## The displacements

| Run | Atom | Displacement (Å) | Energy above the undisplaced cell (meV) | Restoring force over displacement (eV/Å²) | Electronic steps |
| --- | --- | --- | --- | --- | --- |
| 1 | Na 1 | 0.0058 −0.0104 0.0161 | 0.38 | 1.451 | 14 |
| 2 | Na 1 | 0.0058 0.0104 0.0161 | 0.34 | 1.531 | 14 |
| 3 | Na 1 | −0.0166 0.0099 0.0051 | 0.25 | 1.375 | 13 |
| 4 | Zn 21 | 0.0058 −0.0104 0.0161 | 1.25 | 6.533 | 13 |
| 5 | Zn 21 | −0.0166 0.0099 0.0051 | 1.20 | 5.756 | 13 |
| 6 | Se 31 | 0.0058 −0.0104 0.0161 | 1.11 | 4.639 | 13 |
| 7 | Se 31 | 0.0058 0.0104 0.0161 | 1.15 | 6.519 | 14 |
| 8 | Se 31 | −0.0166 0.0099 0.0051 | −0.01 | 3.288 | 13 |
| 9 | Na 1 | −0.0058 0.0104 −0.0161 | 0.21 | 1.575 | 13 |
| 10 | Na 1 | −0.0058 −0.0104 −0.0161 | 0.33 | 1.768 | 14 |
| 11 | Na 1 | 0.0166 −0.0099 −0.0051 | 0.50 | 2.244 | 13 |
| 12 | Zn 21 | −0.0058 0.0104 −0.0161 | 1.39 | 6.800 | 13 |
| 13 | Zn 21 | 0.0166 −0.0099 −0.0051 | 1.13 | 5.986 | 14 |
| 14 | Se 31 | −0.0058 0.0104 −0.0161 | 0.75 | 4.708 | 14 |
| 15 | Se 31 | −0.0058 −0.0104 −0.0161 | 1.37 | 6.157 | 14 |
| 16 | Se 31 | 0.0166 −0.0099 −0.0051 | 1.30 | 3.246 | 15 |

## The run that the report quotes

```
DAV:   7    -0.488559371643E+03    0.12805E-02   -0.14522E-03   648   0.699E-01    0.348E-02
DAV:   8    -0.488559114122E+03    0.25752E-03   -0.67723E-04   608   0.385E-01    0.107E-02
DAV:   9    -0.488559111594E+03    0.25287E-05   -0.12767E-04   640   0.115E-01    0.806E-03
DAV:  10    -0.488559075572E+03    0.36021E-04   -0.36184E-05   520   0.845E-02    0.348E-03
DAV:  11    -0.488559047185E+03    0.28388E-04   -0.95420E-06   464   0.328E-02    0.244E-03
DAV:  12    -0.488559038884E+03    0.83006E-05   -0.10712E-06   320   0.239E-02    0.967E-04
DAV:  13    -0.488559038590E+03    0.29430E-06   -0.75038E-07   320   0.100E-02 
   1 F= -.48855904E+03 E0= -.48855904E+03  d E =-.335478E-26
```

```
  FREE ENERGIE OF THE ION-ELECTRON SYSTEM (eV)
  ---------------------------------------------------
  free  energy   TOTEN  =      -488.5590385897 eV

  energy  without entropy=     -488.5590385897  energy(sigma->0) =     -488.55903859
 POSITION                                       TOTAL-FORCE (eV/Angst)
 -----------------------------------------------------------------------------------
     -2.20977      4.21510      6.03266        -0.006230     -0.006389     -0.003439
     -2.20977      4.21510     12.06532         0.000369      0.005944     -0.004963
     -2.20977      4.21510     18.09798        -0.002699      0.003952     -0.000184
      1.05925     -1.61802      3.01633         0.000249      0.005528      0.000074
      1.05925     -1.61802      9.04899        -0.000217      0.003536     -0.002189
     -1.05925      1.61802     15.08166        -0.001778     -0.000512      0.005785
     -4.32827      7.45114     12.06533         0.001747     -0.005380      0.001775
     -4.32827      7.45114     18.09799         0.007557     -0.002151     -0.000743
     -1.05925      1.61802      3.01633         0.002574     -0.003742     -0.000815
     -1.05925      1.61802      9.04900        -0.000762     -0.002093      0.001439
      1.05925      1.61802      6.03267        -0.001747     -0.001990     -0.001372
      1.05925      1.61802     12.06533        -0.004429     -0.004440     -0.005225
     -2.20977      7.45114      9.04900         0.001309     -0.003676      0.006709
     -5.47878      1.61802      6.03267         0.001265     -0.005885     -0.002566
     -5.47878      1.61802     12.06533        -0.003892     -0.005456     -0.006133
     -4.32827      4.21510     15.08165         0.001094      0.001424      0.001788
      2.20977      4.21510      9.04899        -0.008633      0.012723      0.001406
      2.20977      4.21510     15.08165         0.000081      0.010821      0.002019
     -1.05925     -1.61802     12.06532        -0.001573      0.000233     -0.000911
     -4.32827      4.21510      9.04899         0.007033      0.004958      0.001314
      3.26321      0.01037     16.57374         0.037850     -0.058606      0.120901
      0.00000      5.83312     13.57349        -0.000048     -0.004050     -0.001963
     -3.26902      0.00000     10.55716        -0.001264     -0.005180     -0.000316
     -6.53803      5.83312      7.54083        -0.000099     -0.004776      0.000112
      3.26902     -0.00000     10.55716         0.000293     -0.005620     -0.002458
      3.26902      0.00000     13.57349         0.008576     -0.004131     -0.019762
      0.00000      5.83312     10.55716        -0.002430      0.002525     -0.019251
     -3.26902     -0.00000      7.54083         0.000313      0.006423      0.000785
     -6.53803      5.83312      4.52450        -0.000648      0.004578     -0.000154
     -6.53803      5.83312     10.55716         0.000320      0.004508      0.000956
      1.85253     -1.35474     12.06532        -0.029795      0.016391      0.013459
     -1.41649      4.47838      9.04899        -0.007680      0.039747     -0.017118
     -1.41649      4.47838     15.08165        -0.029550      0.010605      0.008878
     -4.68551     10.31150     12.06532        -0.029387      0.012697      0.008539
      1.85253     -1.35474      6.03266        -0.031058      0.011951      0.007707
     -5.12154      7.18786      9.04899         0.029153     -0.011597     -0.009619
     -5.12154      7.18786     15.08165         0.027805     -0.012093     -0.004711
      1.41649     -4.47838      9.04899         0.012722     -0.025852     -0.026683
     -1.85253      1.35474      6.03266         0.030134     -0.013358     -0.008654
     -1.85253      1.35474     12.06532         0.031646     -0.013117     -0.006523
     -7.95452      7.18786      6.03266        -0.029757     -0.013112      0.008814
      1.85253      1.35474      9.04899        -0.029207     -0.013482      0.008539
      1.85253      1.35474     15.08166        -0.072697      0.030154     -0.030388
     -1.41649      7.18786     12.06532        -0.030877     -0.011104      0.011971
     -4.68551      1.35474      9.04899        -0.030610     -0.014223      0.007942
      4.68551     -1.35474     15.08165         0.030683      0.013610     -0.016128
      1.41649      4.47838     12.06532         0.033067      0.009932     -0.003626
     -1.85253     -1.35474      9.04899         0.030506      0.011785     -0.009684
     -5.12154      4.47838      6.03266         0.031195      0.014013     -0.008406
     -5.12154      4.47838     12.06532         0.029528      0.013977     -0.006926
 -----------------------------------------------------------------------------------
    total drift:                               -0.000228     -0.000484      0.000478
```

## Frequencies at the wave vectors that the supercell holds, in THz

These come from a first analysis of the same forces, which didn't restore the crystal's symmetry, and differ slightly from the report's.

(0.200, 0.400, 0.400): 1.13 1.33 1.62 1.66 1.99 2.26 2.52 2.67 2.74 3.00 3.02 3.08 3.79 3.79 4.46 4.58 4.62 4.85 4.88 4.99 5.07 5.08 5.29 5.33 5.59 5.62 6.48 6.55 6.91 7.26

(0.400, −0.200, −0.200): 1.31 1.53 1.83 1.88 1.99 2.13 2.61 2.75 2.96 2.97 3.17 3.30 3.57 3.68 4.25 4.40 4.63 4.67 4.81 4.93 4.97 5.06 5.28 5.45 5.77 6.07 6.36 6.61 6.87 6.97

Further known sources of error: the mesh of k-points or wave vectors.
